# Powder patterns and thermal motion: Zn3BP3O12, polymorph S13

DFT here is VASP in r²SCAN+rVV10.

The nominal charges in Zn3BP3O12 are Zn +2, B +3, P +5 and O -2.

Conventional cell of polymorph S13 at 300 K, from DFT's static cell and the learned potential's expansion by zero-point and thermal motion together
| Space group | a (Å) | b | c | α (°) | β | γ |
| --- | --- | --- | --- | --- | --- | --- |
| P1 | 4.660 | 6.503 | 7.629 | 112.5 | 96.9 | 92.8 |

Its highest X-ray peaks from 2θ = 3.1° to 70°, simulated for a wavelength of 1.5406 Å and lines 0.12° wide, each given by the reflection that adds the most at its top, and how far the learned potential's own cell would shift that
| h k l | d (Å) | 2θ (°) | Peak's height (highest = 100) | Shift in 2θ (°) |
| --- | --- | --- | --- | --- |
| 1 0 −1 | 4.138 | 21.46 | 90 | 0.04 |
| 0 1 −2 | 3.708 | 23.98 | 75 | −0.05 |
| 1 0 1 | 3.597 | 24.73 | 65 | −0.10 |
| 0 0 2 | 3.483 | 25.55 | 100 | −0.11 |
| 1 −2 0 | 2.634 | 34.01 | 80 | −0.05 |
| 1 2 −2 | 2.480 | 36.19 | 71 | 0.00 |

Mean square displacements in S13 at 300 K, in the learned potential (Å²)
| B | O | P | Zn |
| --- | --- | --- | --- |
| 0.0059 | 0.0081 | 0.0052 | 0.0088 |

Limits and warnings
Texture, absorption, anomalous scattering and diffuse scattering are left out.
Neutrons are strongly absorbed by natural B, and that absorption is left out.
For Zn in S13 47% of the rms force isn't harmonic at 600 K, so that element's motion is rough from there.
No separate long-range electric term is added to the phonons, so the splitting of longitudinal from transverse optical modes is missing at Γ and rough near it.
